# Adsorption by DFT for F1-1: Y12ZnSn4

Its self-consistent runs, the preliminary ones and those for corrections included. Energies and band edges depend on the cutoff and k-points, and different programs and functionals share no zero. A gap that is reported also takes in k-points off these meshes
| Program | Functional | Cutoff (eV) | Cell | Å³/atom | k-points | Energy (eV) | Band edges on its mesh (eV) | Pressure (GPa) | Largest force (eV/Å) |
| --- | --- | --- | --- | --- | --- | --- | --- | --- | --- |
| Our DFT code | r2scan+rvv10 | 500 | Y12Zn1Sn4 | 28.769 | 9 | −73779.66858 |  | −0.105 | 0.0418 |
| Our DFT code | r2scan+rvv10 | 500 | Y12Zn1Sn4 | 28.722 | 27 | −73779.66462 |  | −0.005 | 0.0037 |
| Our DFT code | r2scan+rvv10 | 500 | Y12Zn1Sn4 | 28.722 | 60 | −73779.66636 |  | −0.007 | 0.0058 |
| Our DFT code | r2scan+rvv10 | 500 | Y12Sn4Zn1 | 81.408 | 13 | −73770.23945 |  | −0.493 | 0.0074 |
| Our DFT code | r2scan+rvv10 | 500 | Y12Sn4Zn1H1 | 76.885 | 5 | −73787.51875 |  | −0.510 | 0.1156 |
| Our DFT code | r2scan+rvv10 | 500 | Y12Sn4Zn1H1 | 76.885 | 5 | −73787.31054 |  | −0.449 | 0.1794 |
| Our DFT code | r2scan+rvv10 | 500 | Y12Sn4Zn1H1 | 76.885 | 5 | −73787.22734 |  | −0.517 | 0.1753 |
| Our DFT code | r2scan+rvv10 | 500 | Y12Sn4Zn1H1 | 76.885 | 5 | −73787.28146 |  | −0.504 | 0.1670 |
| Our DFT code | r2scan+rvv10 | 500 | Y12Sn4Zn1H1 | 76.885 | 7 | −73787.51979 |  | −0.490 | 0.0831 |
| Our DFT code | r2scan+rvv10 | 500 | Y12Sn4Zn1H1 | 76.885 | 7 | −73787.32411 |  | −0.441 | 0.1807 |
| Our DFT code | r2scan+rvv10 | 500 | Y12Sn4Zn1H1 | 76.885 | 13 | −73787.52335 |  | −0.492 | 0.0785 |
| Our DFT code | r2scan+rvv10 | 500 | Y12Sn4Zn1 | 81.408 | 13 | −73770.22651 |  | −0.491 | 0.0075 |
| Our DFT code | r2scan+rvv10 | 500 | Y12Sn4Zn1O1 | 76.885 | 5 | −74342.44459 | 1.8131 1.8448 | −0.592 | 0.3794 |
| Our DFT code | r2scan+rvv10 | 500 | Y12Sn4Zn1O1 | 76.885 | 5 | −74342.13321 |  | −0.307 | 0.3273 |
| Our DFT code | r2scan+rvv10 | 500 | Y12Sn4Zn1O1 | 76.885 | 5 | −74342.30190 | 1.7193 1.7488 | −0.462 | 0.3814 |
| Our DFT code | r2scan+rvv10 | 500 | Y12Sn4Zn1O1 | 76.885 | 7 | −74342.53448 |  | −0.478 | 0.1699 |
| Our DFT code | r2scan+rvv10 | 500 | Y12Sn4Zn1O1 | 76.885 | 7 | −74342.34781 |  | −0.462 | 0.2932 |
| Our DFT code | r2scan+rvv10 | 500 | Y12Sn4Zn1O1 | 76.885 | 13 | −74342.52964 |  | −0.479 | 0.1627 |
| Our DFT code | r2scan+rvv10 | 500 | H2 | 975.000 | 1 | −31.80139 | −10.7587 0.1264 | 0.000 | 0.0089 |
| Our DFT code | r2scan+rvv10 | 500 | O1H2 | 650.000 | 1 | −599.93122 | −7.5152 −0.2824 | −0.000 | 0.0027 |

Further known sources of error: the slab's atoms that were held still.
